# A search under pressure: Rb3Er2Cl3O12

DFT here is VASP in r²SCAN+rVV10.

P1 at 12 GPa, as DFT relaxed it:
P1; a 6.811, b 6.966, c 11.813, α 96.1, β 94.7, γ 111.5
Rb 0.384 0.988 0.872
Rb 0.054 0.464 0.135
Rb 0.857 0.761 0.372
Rb 0.868 0.501 0.868
Rb 0.565 0.965 0.123
Rb 0.350 0.294 0.373
Er 0.572 0.589 0.668
Er 0.147 0.685 0.591
Er 0.147 0.177 0.647
Er 0.588 0.102 0.606
Cl 0.362 0.760 0.368
Cl 0.084 0.963 0.120
Cl 0.303 0.475 0.915
Cl 0.838 0.225 0.384
Cl 0.583 0.464 0.118
Cl 0.895 0.018 0.873
O 0.262 0.994 0.525
O 0.845 0.131 0.973
O 0.515 0.767 0.467
O 0.617 0.328 0.024
O 0.718 0.808 0.858
O 0.456 0.835 0.682
O 0.432 0.669 0.267
O 0.162 0.900 0.226
O 0.236 0.175 0.115
O 0.151 0.594 0.381
O 0.885 0.838 0.622
O 0.038 0.861 0.724
O 0.708 0.426 0.532
O 0.609 0.106 0.352
O 0.848 0.437 0.637
O 0.117 0.825 0.024
O 0.242 0.502 0.779
O 0.271 0.443 0.567
O 0.937 0.154 0.289
O 0.658 0.399 0.224
O 0.737 0.677 0.114
O 0.886 0.128 0.486
O 0.474 0.275 0.724
O 0.866 0.132 0.775
Rb has 7 to 11 O at 2.54–3.10 Å (uncounted ones from 3.11); Er has 6 to 8 O at 2.08–2.53 Å (uncounted ones from 2.56); Cl has 1 or 3 O at 1.47–1.67 Å; O–O contacts of 1.48 Å.

VASP's OSZICAR for P1 at 12 GPa, and the stress from its OUTCAR, to which the script adds a correction for the finite basis (the Pulay stress):
       N       E                     dE             d eps       ncg     rms          rms(c)
DAV:   1    -0.459607198878E+03   -0.45961E+03   -0.11131E+01 14592   0.192E+01    0.957E+01
DAV:   2    -0.459493322697E+03    0.11388E+00   -0.22196E+00 14392   0.824E+00    0.617E+01
DAV:   3    -0.459537759433E+03   -0.44437E-01   -0.94430E-01 14672   0.436E+00    0.795E+00
DAV:   4    -0.459471952868E+03    0.65807E-01   -0.39428E-01 14400   0.344E+00    0.104E+01
DAV:   5    -0.459477718322E+03   -0.57655E-02   -0.97186E-02 14488   0.117E+00    0.845E-01
DAV:   6    -0.459479400082E+03   -0.16818E-02   -0.24976E-02 14576   0.648E-01    0.679E+00
DAV:   7    -0.459479884279E+03   -0.48420E-03   -0.83828E-03 14680   0.394E-01    0.559E+00
DAV:   8    -0.459479710148E+03    0.17413E-03   -0.30497E-03 14248   0.228E-01    0.305E+00
DAV:   9    -0.459479748351E+03   -0.38203E-04   -0.22848E-03 14720   0.156E-01    0.151E-01
DAV:  10    -0.459479809881E+03   -0.61530E-04   -0.77162E-04 11624   0.970E-02    0.305E-01
DAV:  11    -0.459479828382E+03   -0.18500E-04   -0.38022E-04 11376   0.761E-02    0.568E-01
DAV:  12    -0.459479825834E+03    0.25472E-05   -0.17555E-04 10088   0.615E-02    0.551E-01
DAV:  13    -0.459479800385E+03    0.25450E-04   -0.69961E-05  8872   0.549E-02    0.203E-01
DAV:  14    -0.459479796365E+03    0.40199E-05   -0.53149E-05  8000   0.468E-02
   1 F= -.45947980E+03 E0= -.45947980E+03  d E =-.507115E-20
  in kB     118.43739   118.25056   118.42548    -0.11057     0.05294    -0.01078
  external pressure =      118.37 kB  Pullay stress =        0.00 kB

P2 at 12 GPa, as DFT relaxed it:
P1; a 6.841, b 6.986, c 11.622, α 95.6, β 94.5, γ 110.4
Rb 0.379 0.031 0.871
Rb 0.068 0.471 0.121
Rb 0.856 0.771 0.365
Rb 0.879 0.508 0.861
Rb 0.564 0.976 0.118
Rb 0.343 0.297 0.369
Er 0.575 0.598 0.662
Er 0.145 0.695 0.585
Er 0.144 0.181 0.646
Er 0.584 0.103 0.602
Cl 0.362 0.765 0.364
Cl 0.088 0.971 0.112
Cl 0.373 0.557 0.890
Cl 0.836 0.232 0.377
Cl 0.590 0.479 0.115
Cl 0.884 0.024 0.867
O 0.261 0.001 0.520
O 0.836 0.136 0.968
O 0.511 0.767 0.465
O 0.628 0.349 0.019
O 0.723 0.813 0.858
O 0.441 0.835 0.684
O 0.433 0.675 0.261
O 0.164 0.909 0.221
O 0.242 0.177 0.103
O 0.153 0.603 0.376
O 0.882 0.842 0.614
O 0.029 0.862 0.719
O 0.704 0.430 0.524
O 0.610 0.110 0.349
O 0.846 0.442 0.630
O 0.118 0.829 0.017
O 0.173 0.345 0.840
O 0.266 0.454 0.575
O 0.934 0.165 0.279
O 0.664 0.409 0.222
O 0.741 0.690 0.112
O 0.892 0.140 0.481
O 0.475 0.287 0.715
O 0.829 0.119 0.763
Rb has 8 to 11 O at 2.60–3.12 Å (uncounted ones from 3.13); Er has 6 or 7 O at 2.08–2.53 Å (uncounted ones from 2.57); Cl has 1 or 3 O at 1.47–1.64 Å; O–O contacts of 1.48 Å.

VASP's OSZICAR for P2 at 12 GPa, and the stress from its OUTCAR, to which the script adds a correction for the finite basis (the Pulay stress):
       N       E                     dE             d eps       ncg     rms          rms(c)
DAV:   1    -0.459220461373E+03   -0.45922E+03   -0.89422E+00 14568   0.187E+01    0.666E+01
DAV:   2    -0.459270772830E+03   -0.50311E-01   -0.13081E+00 14312   0.471E+00    0.433E+01
DAV:   3    -0.459268881196E+03    0.18916E-02   -0.30429E-01 14528   0.281E+00    0.790E+00
DAV:   4    -0.459255632145E+03    0.13249E-01   -0.10829E-01 14680   0.167E+00    0.720E+00
DAV:   5    -0.459257281756E+03   -0.16496E-02   -0.34579E-02 14640   0.732E-01    0.235E+00
DAV:   6    -0.459258164881E+03   -0.88313E-03   -0.86660E-03 14712   0.344E-01    0.419E+00
DAV:   7    -0.459258164263E+03    0.61782E-06   -0.35056E-03 14696   0.267E-01    0.146E+00
DAV:   8    -0.459258265352E+03   -0.10109E-03   -0.13433E-03 14712   0.137E-01    0.129E+00
DAV:   9    -0.459258308182E+03   -0.42830E-04   -0.71182E-04 14008   0.106E-01    0.427E-01
DAV:  10    -0.459258333285E+03   -0.25103E-04   -0.29323E-04 10416   0.634E-02    0.259E-01
DAV:  11    -0.459258342174E+03   -0.88893E-05   -0.15104E-04  9152   0.568E-02    0.277E-02
DAV:  12    -0.459258347294E+03   -0.51201E-05   -0.71364E-05  8888   0.416E-02
   1 F= -.45925835E+03 E0= -.45925835E+03  d E =-.891389E-24
  in kB     117.87004   117.81136   117.90811    -0.10249     0.03675     0.08983
  external pressure =      117.86 kB  Pullay stress =        0.00 kB

P3 at 12 GPa, as DFT relaxed it:
P1; a 6.799, b 6.937, c 11.897, α 95.0, β 96.4, γ 111.5
Rb 0.400 0.998 0.877
Rb 0.060 0.472 0.145
Rb 0.882 0.777 0.373
Rb 0.889 0.504 0.875
Rb 0.581 0.981 0.127
Rb 0.364 0.286 0.371
Er 0.599 0.594 0.663
Er 0.168 0.687 0.591
Er 0.158 0.174 0.639
Er 0.612 0.107 0.616
Cl 0.397 0.786 0.373
Cl 0.088 0.980 0.121
Cl 0.381 0.498 0.886
Cl 0.846 0.242 0.389
Cl 0.594 0.475 0.131
Cl 0.927 0.037 0.866
O 0.282 0.996 0.527
O 0.842 0.129 0.965
O 0.545 0.784 0.474
O 0.620 0.349 0.030
O 0.591 0.663 0.876
O 0.477 0.833 0.691
O 0.464 0.696 0.274
O 0.181 0.911 0.222
O 0.242 0.192 0.114
O 0.184 0.622 0.382
O 0.904 0.837 0.617
O 0.051 0.857 0.723
O 0.716 0.421 0.530
O 0.314 0.588 0.986
O 0.864 0.443 0.636
O 0.103 0.846 0.021
O 0.230 0.496 0.784
O 0.291 0.447 0.564
O 0.934 0.153 0.290
O 0.672 0.394 0.232
O 0.752 0.688 0.133
O 0.878 0.126 0.494
O 0.488 0.285 0.726
O 0.892 0.152 0.760
Rb has 8 to 11 O at 2.60–3.15 Å (uncounted ones from 3.17); Er has 7 O at 2.10–2.55 Å (uncounted ones from 2.55); Cl has 2 or 3 O at 1.47–1.59 Å; O–O contacts of 1.48 Å.

VASP's OSZICAR for P3 at 12 GPa, and the stress from its OUTCAR, to which the script adds a correction for the finite basis (the Pulay stress):
       N       E                     dE             d eps       ncg     rms          rms(c)
DAV:   1    -0.459192385588E+03   -0.45919E+03   -0.94264E+00 14528   0.187E+01    0.785E+01
DAV:   2    -0.459271443918E+03   -0.79058E-01   -0.14802E+00 14648   0.477E+00    0.535E+01
DAV:   3    -0.459272325108E+03   -0.88119E-03   -0.33584E-01 14392   0.304E+00    0.173E+01
DAV:   4    -0.459254566230E+03    0.17759E-01   -0.13706E-01 14696   0.183E+00    0.927E+00
DAV:   5    -0.459257280274E+03   -0.27140E-02   -0.46864E-02 14720   0.874E-01    0.486E+00
DAV:   6    -0.459258295549E+03   -0.10153E-02   -0.12351E-02 14720   0.389E-01    0.488E+00
DAV:   7    -0.459258262559E+03    0.32991E-04   -0.52182E-03 14336   0.323E-01    0.229E-01
DAV:   8    -0.459258393660E+03   -0.13110E-03   -0.20361E-03 14720   0.174E-01    0.107E+00
DAV:   9    -0.459258460692E+03   -0.67031E-04   -0.97107E-04 14704   0.129E-01    0.188E-01
DAV:  10    -0.459258492236E+03   -0.31544E-04   -0.37672E-04 12176   0.673E-02    0.372E-01
DAV:  11    -0.459258500438E+03   -0.82018E-05   -0.19800E-04  9856   0.630E-02    0.246E-01
DAV:  12    -0.459258491951E+03    0.84867E-05   -0.10931E-04  9792   0.576E-02
   1 F= -.45925849E+03 E0= -.45925849E+03  d E =-.358590E-11
  in kB     118.10417   118.20781   118.03338     0.01132    -0.00979     0.06652
  external pressure =      118.12 kB  Pullay stress =        0.00 kB

RbClO4 at 12 GPa, as DFT relaxed it:
Pnma; a 7.175, b 6.076, c 6.802, α 90.0, β 90.0, γ 90.0
Rb 4c 0.133 0.250 0.345
Cl 4c 0.124 0.250 0.840
O 8d 0.876 0.558 0.284
O 4c 0.463 0.250 0.536
O 4c 0.790 0.250 0.543
Rb has 12 O at 2.66–3.18 Å; Cl has 4 O at 1.44 Å.

VASP's OSZICAR for RbClO4 at 12 GPa, and the stress from its OUTCAR, to which the script adds a correction for the finite basis (the Pulay stress):
       N       E                     dE             d eps       ncg     rms          rms(c)
DAV:   1    -0.195079193976E+03   -0.19508E+03   -0.37225E+00  5984   0.154E+01    0.259E+00
DAV:   2    -0.195035742430E+03    0.43452E-01   -0.40673E-01  5864   0.349E+00    0.278E+00
DAV:   3    -0.195038722317E+03   -0.29799E-02   -0.52601E-02  6936   0.938E-01    0.211E+00
DAV:   4    -0.195039748272E+03   -0.10260E-02   -0.96007E-03  7248   0.374E-01    0.347E+00
DAV:   5    -0.195041001353E+03   -0.12531E-02   -0.27303E-03  6384   0.241E-01    0.220E+00
DAV:   6    -0.195039998247E+03    0.10031E-02   -0.18499E-03  6480   0.249E-01    0.596E-01
DAV:   7    -0.195040021317E+03   -0.23070E-04   -0.39364E-04  5432   0.808E-02    0.514E-01
DAV:   8    -0.195040054764E+03   -0.33447E-04   -0.24904E-05  3888   0.299E-02    0.467E-01
DAV:   9    -0.195039983131E+03    0.71633E-04   -0.10815E-04  6512   0.616E-02    0.249E-01
DAV:  10    -0.195039978737E+03    0.43937E-05   -0.39155E-05  3960   0.275E-02
   1 F= -.19503998E+03 E0= -.19503998E+03  d E =-.118138E-12
  in kB     116.46336   116.89519   116.73830     0.00000     0.00000     0.00000
  external pressure =      116.70 kB  Pullay stress =        0.00 kB

RbCl at 12 GPa, as DFT relaxed it:
Pm-3m; a 3.560, b 3.560, c 3.560, α 90.0, β 90.0, γ 90.0
Rb 1a 0.000 0.000 0.000
Cl 1b 0.500 0.500 0.500
Rb has 14 neighbours at 3.08–3.56 Å; Cl has 8 neighbours at 3.08 Å.

VASP's OSZICAR for RbCl at 12 GPa, and the stress from its OUTCAR, to which the script adds a correction for the finite basis (the Pulay stress):
       N       E                     dE             d eps       ncg     rms          rms(c)
DAV:   1    -0.257406665608E+02   -0.25741E+02   -0.42146E-01  1296   0.261E+00    0.222E+00
DAV:   2    -0.257408846173E+02   -0.21806E-03   -0.12272E-02  2144   0.439E-01    0.113E+00
DAV:   3    -0.257409463777E+02   -0.61760E-04   -0.36626E-03  1888   0.200E-01    0.184E+00
DAV:   4    -0.257408692537E+02    0.77124E-04   -0.17208E-04  2048   0.497E-02    0.120E+00
DAV:   5    -0.257409465137E+02   -0.77260E-04   -0.14933E-04  1312   0.652E-02    0.117E-01
DAV:   6    -0.257409529728E+02   -0.64591E-05   -0.27004E-05  2160   0.151E-02    0.160E-01
DAV:   7    -0.257409531094E+02   -0.13655E-06   -0.25929E-06  1872   0.420E-03
   1 F= -.25740953E+02 E0= -.25740953E+02  d E =-.160964E-21
  in kB     119.65420   119.65420   119.65420     0.00000     0.00000     0.00000
  external pressure =      119.65 kB  Pullay stress =        0.00 kB
